# The linear electro-optic effect: Na8Li7Ga7Cu8Br30, polymorph S4

The nominal charges in Na8Li7Ga7Cu8Br30 are Na +1, Li +1, Ga +1, Cu +1 and Br -1.

The modes are from r²SCAN+rVV10, and the response to a field from r²SCAN, in our DFT code.

A field changes the inverse of ε∞ by r times the field, which is the linear electro-optic effect. In a field too fast for the crystal to change its shape, r has two parts. The electrons' is −4d/n⁴ along a principal axis, from the second-harmonic tensor d that was calculated with the piezoelectricity. In pm/V, with the light's pairs xx, yy, zz, yz, xz and xy as rows and the field along x, y and z as columns, it is:

```
-1.437  -0.645   0.494
 0.357   0.843   0.883
 0.708  -0.466   0.955
-0.226   0.900  -0.456
 0.517  -0.223   0.694
-0.649   0.358  -0.222
```

The ions' part comes from modes that both carry a dipole p and have a Raman tensor R. A field E moves the mode by p·E/ω², which changes ε∞ by 4πR/V times that. The dipoles and tensors are those calculated for the infrared and Raman spectra. Each mode gives the following to r₁₂, the largest entry of the whole, and to its own largest entry, in pm/V:

| cm⁻¹ | Symmetry | Size of p (e/√amu) | Size of R (Å²/√amu) | To r₁₂ | Its largest |
| --- | --- | --- | --- | --- | --- |
| 23.3 | A | 0.2305 | 0.817 | -3.1122 | 3.1122 |
| 27.5 | A | 0.1577 | 0.680 | -0.3094 | 0.8422 |
| 29.5 | A | 0.1176 | 0.688 | 0.1252 | 0.7347 |
| 30.7 | A | 0.0789 | 0.590 | 0.0369 | 0.3306 |
| 32.5 | A | 0.0347 | 0.731 | 0.0455 | 0.1612 |
| 34.5 | A | 0.1539 | 0.538 | 0.2029 | 0.4321 |
| 35.2 | A | 0.0264 | 0.820 | -0.0181 | 0.1309 |
| 37.3 | A | 0.0594 | 0.452 | -0.0053 | 0.1381 |
| 37.7 | A | 0.0943 | 0.723 | -0.2983 | 0.3313 |
| 38.5 | A | 0.1648 | 0.542 | -0.3713 | 0.3713 |
| 39.9 | A | 0.1636 | 0.718 | 0.0614 | 0.4615 |
| 40.2 | A | 0.0457 | 0.795 | -0.1337 | 0.1337 |
| 40.7 | A | 0.1007 | 0.877 | -0.0530 | 0.3546 |
| 41.3 | A | 0.0697 | 0.458 | 0.0030 | 0.0902 |
| 43.3 | A | 0.0811 | 0.893 | -0.2632 | 0.2632 |
| 44.2 | A | 0.1388 | 0.585 | -0.0619 | 0.2021 |
| 44.8 | A | 0.1201 | 0.603 | -0.0370 | 0.2021 |
| 45.9 | A | 0.1113 | 0.792 | 0.0935 | 0.2164 |
| 46.9 | A | 0.2933 | 0.613 | -0.0312 | 0.5416 |
| 47.3 | A | 0.1236 | 0.661 | -0.1233 | 0.1603 |
| 48.4 | A | 0.1322 | 0.942 | -0.0707 | 0.3603 |
| 48.9 | A | 0.1083 | 0.688 | 0.0040 | 0.2030 |
| 49.9 | A | 0.1879 | 0.863 | 0.0290 | 0.3552 |
| 50.2 | A | 0.1364 | 0.482 | -0.0132 | 0.1740 |
| 51.3 | A | 0.0838 | 0.699 | -0.0741 | 0.1541 |
| 52.7 | A | 0.0921 | 0.463 | 0.0700 | 0.0833 |
| 53.6 | A | 0.1464 | 0.643 | -0.0021 | 0.2308 |
| 54.0 | A | 0.0987 | 0.720 | -0.0256 | 0.1473 |
| 54.5 | A | 0.2581 | 0.568 | 0.1846 | 0.3549 |
| 55.0 | A | 0.0591 | 0.611 | -0.0090 | 0.0726 |
| 55.7 | A | 0.1382 | 0.386 | -0.0879 | 0.0879 |
| 56.3 | A | 0.2130 | 0.903 | -0.0919 | 0.3835 |
| 56.6 | A | 0.1832 | 0.393 | 0.0227 | 0.1782 |
| 57.6 | A | 0.1605 | 0.593 | 0.0023 | 0.1835 |
| 57.9 | A | 0.0942 | 0.568 | 0.0009 | 0.1128 |
| 58.5 | A | 0.0912 | 0.645 | 0.0289 | 0.1203 |
| 59.5 | A | 0.1914 | 0.742 | -0.2733 | 0.2733 |
| 60.3 | A | 0.1296 | 0.725 | -0.0005 | 0.1589 |
| 61.0 | A | 0.1979 | 0.933 | 0.0947 | 0.3002 |
| 62.8 | A | 0.1382 | 0.546 | 0.1327 | 0.1327 |
| 63.3 | A | 0.1145 | 0.598 | 0.0121 | 0.0659 |
| 64.2 | A | 0.1930 | 0.709 | 0.0132 | 0.1613 |
| 65.2 | A | 0.1127 | 0.524 | 0.0603 | 0.0809 |
| 66.0 | A | 0.1840 | 0.788 | 0.0758 | 0.1648 |
| 66.3 | A | 0.1670 | 0.717 | -0.0575 | 0.1097 |
| 66.7 | A | 0.2159 | 1.096 | 0.1739 | 0.2616 |
| 67.0 | A | 0.1713 | 0.544 | 0.1757 | 0.1757 |
| 68.6 | A | 0.1250 | 0.841 | -0.0096 | 0.1442 |
| 69.2 | A | 0.1577 | 0.900 | 0.0510 | 0.1520 |
| 69.9 | A | 0.1396 | 0.764 | -0.0279 | 0.1359 |
| 70.9 | A | 0.2300 | 0.534 | -0.0117 | 0.1218 |
| 71.1 | A | 0.1225 | 0.577 | -0.0359 | 0.0664 |
| 72.0 | A | 0.0746 | 0.905 | -0.0099 | 0.1106 |
| 72.2 | A | 0.1900 | 0.913 | -0.0073 | 0.2365 |
| 73.3 | A | 0.2061 | 1.329 | 0.0515 | 0.3717 |
| 74.0 | A | 0.2330 | 0.431 | -0.0274 | 0.0945 |
| 74.6 | A | 0.1125 | 0.989 | -0.0555 | 0.1700 |
| 75.4 | A | 0.1393 | 0.727 | 0.0063 | 0.1481 |
| 76.2 | A | 0.1569 | 0.697 | -0.0103 | 0.1151 |
| 76.4 | A | 0.1265 | 0.714 | -0.0809 | 0.0809 |
| 77.7 | A | 0.1759 | 1.005 | -0.0100 | 0.1715 |
| 77.9 | A | 0.1979 | 1.011 | 0.1244 | 0.2091 |
| 78.2 | A | 0.0636 | 1.157 | 0.0041 | 0.0963 |
| 79.4 | A | 0.0947 | 0.604 | 0.0018 | 0.0588 |
| 80.5 | A | 0.2386 | 0.664 | -0.0797 | 0.1236 |
| 81.1 | A | 0.1139 | 0.908 | 0.0231 | 0.0933 |
| 82.5 | A | 0.1472 | 1.093 | -0.0095 | 0.1398 |
| 82.6 | A | 0.1308 | 0.637 | -0.0455 | 0.0574 |
| 83.0 | A | 0.1641 | 0.621 | -0.0462 | 0.0943 |
| 83.6 | A | 0.0621 | 0.685 | 0.0002 | 0.0351 |
| 85.9 | A | 0.0980 | 1.049 | 0.0008 | 0.0631 |
| 87.1 | A | 0.2076 | 0.953 | -0.0281 | 0.1960 |
| 88.0 | A | 0.1995 | 0.555 | 0.0356 | 0.0896 |
| 88.4 | A | 0.2268 | 0.616 | -0.0466 | 0.0854 |
| 89.6 | A | 0.2791 | 1.210 | 0.3261 | 0.3261 |
| 91.1 | A | 0.0496 | 0.902 | -0.0175 | 0.0237 |
| 91.7 | A | 0.1730 | 0.668 | 0.0340 | 0.1052 |
| 92.9 | A | 0.1986 | 0.900 | 0.0274 | 0.1067 |
| 93.1 | A | 0.1459 | 0.789 | -0.0787 | 0.0787 |
| 93.5 | A | 0.2555 | 0.450 | 0.0024 | 0.0945 |
| 95.2 | A | 0.3212 | 1.117 | -0.0946 | 0.2002 |
| 95.9 | A | 0.0840 | 1.050 | 0.0043 | 0.0513 |
| 96.8 | A | 0.1856 | 1.414 | 0.0446 | 0.2032 |
| 98.1 | A | 0.1306 | 0.480 | -0.0011 | 0.0422 |
| 99.0 | A | 0.1529 | 0.643 | 0.0257 | 0.0727 |
| 100.8 | A | 0.1620 | 1.369 | -0.0053 | 0.1421 |
| 102.0 | A | 0.2726 | 0.716 | 0.0582 | 0.0986 |
| 103.0 | A | 0.1850 | 0.838 | -0.0071 | 0.1315 |
| 103.6 | A | 0.3665 | 1.376 | 0.0399 | 0.2647 |
| 104.5 | A | 0.0871 | 1.376 | 0.0024 | 0.0819 |
| 105.5 | A | 0.1799 | 0.901 | 0.0015 | 0.0840 |
| 107.2 | A | 0.1820 | 0.849 | 0.0071 | 0.1277 |
| 108.4 | A | 0.4288 | 0.831 | 0.1531 | 0.2331 |
| 108.6 | A | 0.1658 | 0.883 | -0.0068 | 0.0798 |
| 110.3 | A | 0.2630 | 0.975 | 0.0253 | 0.1350 |
| 112.4 | A | 0.2516 | 1.144 | 0.0030 | 0.1661 |
| 113.9 | A | 0.2729 | 1.630 | 0.0701 | 0.2197 |
| 114.6 | A | 0.3673 | 0.839 | -0.2048 | 0.2048 |
| 116.3 | A | 0.3802 | 1.914 | 0.2406 | 0.2805 |
| 117.1 | A | 0.3244 | 0.918 | -0.0015 | 0.1419 |
| 117.8 | A | 0.2727 | 1.003 | -0.0543 | 0.1047 |
| 118.8 | A | 0.1952 | 1.721 | -0.1599 | 0.1599 |
| 119.9 | A | 0.2334 | 0.873 | 0.0368 | 0.1097 |
| 122.0 | A | 0.2500 | 0.961 | 0.0105 | 0.1697 |
| 123.8 | A | 0.4303 | 1.228 | -0.1900 | 0.3012 |
| 125.4 | A | 0.2766 | 2.334 | -0.2062 | 0.2524 |
| 127.9 | A | 0.3103 | 0.755 | 0.0104 | 0.0865 |
| 129.3 | A | 0.1339 | 1.314 | -0.0108 | 0.0869 |
| 129.8 | A | 0.2983 | 0.638 | 0.0029 | 0.0677 |
| 130.9 | A | 0.3081 | 1.332 | 0.0001 | 0.2658 |
| 131.8 | A | 0.1237 | 1.430 | -0.0452 | 0.0552 |
| 133.0 | A | 0.1439 | 0.833 | -0.0107 | 0.0414 |
| 133.8 | A | 0.2244 | 1.538 | 0.0974 | 0.1135 |
| 135.8 | A | 0.2012 | 1.588 | -0.1090 | 0.1090 |
| 136.7 | A | 0.2418 | 1.186 | -0.0072 | 0.1258 |
| 137.3 | A | 0.2206 | 1.076 | 0.0044 | 0.1058 |
| 139.6 | A | 0.4293 | 0.967 | -0.0165 | 0.1659 |
| 140.2 | A | 0.3020 | 1.459 | -0.0278 | 0.1545 |
| 141.4 | A | 0.0659 | 1.460 | -0.0147 | 0.0338 |
| 143.1 | A | 0.3112 | 1.721 | -0.0096 | 0.1801 |
| 145.0 | A | 0.2764 | 0.839 | 0.0959 | 0.0959 |
| 146.1 | A | 0.3049 | 0.670 | 0.0011 | 0.0666 |
| 146.6 | A | 0.2358 | 2.239 | -0.0890 | 0.1440 |
| 149.5 | A | 0.2720 | 0.654 | -0.0182 | 0.0318 |
| 150.1 | A | 0.2074 | 0.668 | 0.0083 | 0.0316 |
| 150.8 | A | 0.4040 | 1.503 | 0.0711 | 0.2134 |
| 152.7 | A | 0.2485 | 1.433 | 0.0362 | 0.0587 |
| 154.5 | A | 0.1253 | 1.935 | -0.0317 | 0.1137 |
| 156.4 | A | 0.3281 | 1.197 | 0.0044 | 0.0951 |
| 158.5 | A | 0.4512 | 2.540 | 0.0110 | 0.3353 |
| 160.2 | A | 0.1337 | 1.120 | -0.0194 | 0.0257 |
| 161.4 | A | 0.2984 | 2.259 | -0.0771 | 0.1459 |
| 162.5 | A | 0.1374 | 1.778 | 0.0261 | 0.0608 |
| 164.5 | A | 0.2185 | 0.875 | -0.0319 | 0.0511 |
| 165.0 | A | 0.3325 | 1.361 | 0.0054 | 0.1489 |
| 166.4 | A | 0.1932 | 0.412 | 0.0031 | 0.0167 |
| 167.3 | A | 0.3677 | 1.855 | -0.0525 | 0.1268 |
| 168.6 | A | 0.1688 | 1.346 | 0.0153 | 0.0437 |
| 173.2 | A | 0.2406 | 3.812 | -0.0132 | 0.2853 |
| 176.5 | A | 0.1422 | 0.575 | -0.0077 | 0.0136 |
| 177.9 | A | 0.6227 | 1.838 | -0.0054 | 0.2632 |
| 179.6 | A | 0.4016 | 1.477 | -0.1130 | 0.1130 |
| 182.0 | A | 0.2672 | 1.151 | 0.0272 | 0.0619 |
| 183.6 | A | 0.3450 | 1.501 | 0.0057 | 0.0792 |
| 184.6 | A | 0.2902 | 0.489 | 0.0053 | 0.0361 |
| 185.8 | A | 0.3290 | 1.315 | -0.1227 | 0.1227 |
| 187.0 | A | 0.2108 | 1.378 | -0.0502 | 0.0502 |
| 189.0 | A | 0.2579 | 1.390 | -0.0495 | 0.0561 |
| 190.0 | A | 0.2049 | 0.683 | 0.0182 | 0.0312 |
| 190.4 | A | 0.2581 | 1.252 | -0.0020 | 0.0649 |
| 192.1 | A | 0.3165 | 0.875 | -0.0371 | 0.0440 |
| 193.5 | A | 0.2927 | 1.130 | -0.0418 | 0.0601 |
| 196.8 | A | 0.0400 | 1.581 | 0.0045 | 0.0154 |
| 197.5 | A | 0.3846 | 0.518 | 0.0150 | 0.0325 |
| 198.4 | A | 0.3389 | 0.593 | -0.0026 | 0.0243 |
| 202.9 | A | 0.2110 | 1.867 | 0.0313 | 0.0610 |
| 207.2 | A | 0.3271 | 0.818 | 0.0173 | 0.0329 |
| 209.8 | A | 0.4555 | 1.566 | 0.0076 | 0.0798 |
| 212.3 | A | 0.2717 | 1.225 | 0.0176 | 0.0575 |
| 216.9 | A | 0.1802 | 1.521 | 0.0124 | 0.0385 |
| 218.1 | A | 0.3725 | 1.563 | -0.0103 | 0.0635 |
| 220.5 | A | 0.2126 | 3.707 | -0.1020 | 0.1185 |
| 221.1 | A | 0.3270 | 2.435 | -0.0242 | 0.1117 |
| 227.7 | A | 0.2834 | 2.171 | 0.0382 | 0.0657 |
| 232.1 | A | 0.3279 | 1.617 | -0.0478 | 0.0692 |
| 233.4 | A | 0.3978 | 2.417 | 0.0139 | 0.1215 |
| 236.5 | A | 0.4345 | 0.977 | 0.0197 | 0.0614 |
| 239.0 | A | 0.2343 | 0.812 | -0.0044 | 0.0282 |
| 244.2 | A | 0.2516 | 3.504 | -0.0887 | 0.1085 |
| 246.0 | A | 0.1953 | 1.191 | 0.0001 | 0.0275 |
| 250.9 | A | 0.3979 | 1.076 | 0.0081 | 0.0517 |
| 262.7 | A | 0.4733 | 1.133 | -0.0240 | 0.0380 |
| 278.7 | A | 0.4548 | 1.160 | 0.0054 | 0.0603 |
| 282.1 | A | 0.5026 | 2.572 | 0.0254 | 0.1430 |
| 289.0 | A | 0.4220 | 0.881 | -0.0003 | 0.0221 |
| 303.0 | A | 0.6897 | 0.983 | -0.0040 | 0.0735 |
| 346.9 | A | 0.4983 | 1.544 | -0.0171 | 0.0421 |

Together with the electrons' part, the tensor at zero strain is:

```
 0.251  -5.351  -1.336
 1.558   1.691   1.046
 1.764  -1.548   2.148
-0.376   2.856   1.507
-0.114  -1.032   2.088
-0.485  -0.103  -1.068
```

So r₁₂ is -0.645 from the electrons plus -4.706 from the ions, or -5.351 pm/V. The estimate for d gives an error of 0.001, an error of 0.159 Å² in each atom's Raman slopes 0.133, the tests of the frequencies 0.026 and the error of ε∞ 0.052, which is 0.145 in quadrature. A slow field also strains the crystal, which adds a part that isn't included. The light's frequency is taken as zero.

The error bars are numerical, and rounded up. They leave out the functional's own error, which is usually the larger, and all effects of temperature.
